# A search for the whole electrode reaction for F1-1: V3Sn5ClO12

Its self-consistent runs, the preliminary ones and those for corrections included. Energies and band edges depend on the cutoff and k-points, and different programs and functionals share no zero
| Program | Functional | Cutoff (eV) | Cell | Å³/atom | k-points | Energy (eV) | Pressure (GPa) | Largest force (eV/Å) |
| --- | --- | --- | --- | --- | --- | --- | --- | --- |
| VASP | r2scan+rvv10 (spin) | 500 | Sn4Cl8 | 27.847 | 8 | −157.57298 |  | 0.0579 |
| VASP | r2scan+rvv10 | 600 | Sn4Cl8 | 26.210 | 6 | −157.63225 | 0.088 | 0.0108 |
| VASP | r2scan+rvv10 | 600 | Sn4Cl8 | 26.210 | 20 | −157.66749 | 0.078 | 0.0360 |
| VASP | r2scan+rvv10 (spin) | 500 | Sn2O4 | 12.091 | 15 | −83.33456 |  | 0.0493 |
| VASP | r2scan+rvv10 | 600 | Sn2O4 | 12.022 | 12 | −83.33614 | −0.017 | 0.0026 |
| VASP | r2scan+rvv10 | 600 | Sn2O4 | 12.022 | 42 | −83.34061 | 0.068 | 0.0047 |
| VASP | r2scan+rvv10 (spin) | 500 | V6O10 | 10.182 | 12 | −196.06986 |  | 0.2201 |
| VASP | r2scan+rvv10 (spin) | 600 | V6O10 | 10.033 | 21 | −196.24395 | 0.038 | 0.0096 |
| VASP | r2scan+rvv10 | 500 | V6O10 | 10.033 | 31 | −192.45354 |  | 0.8273 |
| VASP | r2scan+rvv10 (spin) | 500 | V6O10 | 10.033 | 31 | −196.14934 |  | 0.0194 |
| VASP | r2scan+rvv10 (spin) | 500 | V6O10 | 10.033 | 31 | −195.53276 |  | 0.4488 |
| VASP | r2scan+rvv10 (spin) | 500 | V6O10 | 10.033 | 31 | −195.33160 |  | 0.2623 |
| VASP | r2scan+rvv10 (spin) | 500 | V6O10 | 10.033 | 31 | −195.69936 |  | 0.7804 |
| VASP | r2scan+rvv10 (spin) | 500 | V12O20 | 10.033 | 31 | −391.61152 |  | 0.6933 |
| VASP | r2scan+rvv10 (spin) | 500 | V6O10 | 10.033 | 39 | −196.15126 |  | 0.0219 |
| VASP | r2scan+rvv10 (spin) | 500 | V12O20 | 10.033 | 18 | −391.33540 |  | 0.1558 |
| VASP | r2scan+rvv10 (spin) | 600 | V12O20 | 10.061 | 10 | −392.02494 | −0.029 | 0.0279 |
| VASP | r2scan+rvv10 (spin) | 600 | V12O20 | 10.061 | 82 | −392.02478 | −0.009 | 0.0290 |
| VASP | r2scan+rvv10 (spin) | 600 | V6O10 | 10.033 | 93 | −196.24256 | 0.086 | 0.0223 |
| VASP | r2scan+rvv10 (spin) | 500 | Li1Cl1 | 16.998 | 10 | −14.03082 |  | 0.0000 |
| VASP | r2scan+rvv10 | 600 | Li1Cl1 | 16.451 | 10 | −14.03993 | −0.006 | 0.0000 |
| VASP | r2scan+rvv10 | 600 | Li1Cl1 | 16.451 | 35 | −14.04104 | 0.012 | 0.0000 |
| VASP | r2scan+rvv10 (spin) | 500 | Li2O1 | 7.961 | 16 | −19.90133 |  | 0.0000 |
| VASP | r2scan+rvv10 | 600 | Li2O1 | 7.968 | 10 | −19.90801 | 0.002 | 0.0000 |
| VASP | r2scan+rvv10 | 600 | Li2O1 | 7.968 | 35 | −19.90823 | 0.003 | 0.0000 |
| VASP | r2scan+rvv10 (spin) | 500 | Li30Sn8 | 18.597 | 3 | −331.44023 |  | 0.0499 |
| VASP | r2scan+rvv10 | 600 | Li30Sn8 | 18.605 | 4 | −331.71199 | 0.066 | 0.0054 |
| VASP | r2scan+rvv10 | 600 | Li30Sn8 | 18.605 | 8 | −331.67441 | −0.016 | 0.0122 |
| VASP | r2scan+rvv10 (spin) | 500 | Li16O8 | 7.962 | 12 | −159.20865 |  | 0.0279 |
| VASP | r2scan+rvv10 | 600 | Li16O8 | 7.965 | 8 | −159.26018 | −0.021 | 0.0316 |
| VASP | r2scan+rvv10 | 600 | Li16O8 | 7.965 | 27 | −159.26097 | −0.023 | 0.0314 |
| VASP | r2scan+rvv10 (spin) | 500 | Li14Sn4 | 17.565 | 8 | −161.37037 |  | 0.0787 |
| VASP | r2scan+rvv10 | 600 | Li14Sn4 | 17.580 | 11 | −161.52175 | 0.005 | 0.0243 |
| VASP | r2scan+rvv10 | 600 | Li14Sn4 | 17.580 | 33 | −161.52746 | −0.127 | 0.0594 |
| VASP | r2scan+rvv10 (spin) | 500 | V1 | 13.264 | 20 | −15.80041 |  | 0.0000 |
| VASP | r2scan+rvv10 | 600 | V1 | 13.171 | 56 | −15.80144 | 0.162 | 0.0000 |
| VASP | r2scan+rvv10 (spin) | 500 | V1 | 13.171 | 120 | −15.79178 |  | 0.0000 |
| VASP | r2scan+rvv10 | 500 | V1 | 13.171 | 120 | −15.79178 |  | 0.0000 |
| VASP | r2scan+rvv10 (spin) | 500 | V2 | 13.171 | 70 | −31.56998 |  | 0.0000 |
| VASP | r2scan+rvv10 | 500 | V1 | 13.171 | 125 | −15.78617 |  | 0.0000 |
| VASP | r2scan+rvv10 (spin) | 500 | V2 | 13.171 | 333 | −31.57479 |  | 0.0000 |
| VASP | r2scan+rvv10 | 500 | V1 | 13.171 | 145 | −15.78752 |  | 0.0000 |
| VASP | r2scan+rvv10 | 600 | V1 | 13.171 | 286 | −15.80211 | −0.009 | 0.0000 |
